# A search for the first reaction for F1-79: BaSrV3PbO9

Its self-consistent runs, the preliminary ones and those for corrections included. Energies and band edges depend on the cutoff and k-points, and different programs and functionals share no zero
| Program | Functional | Cutoff (eV) | Cell | Å³/atom | k-points | Energy (eV) | Pressure (GPa) | Largest force (eV/Å) |
| --- | --- | --- | --- | --- | --- | --- | --- | --- |
| VASP | r2scan+rvv10 (spin) | 500 | V6O10 | 10.182 | 12 | −196.06986 |  | 0.2201 |
| VASP | r2scan+rvv10 (spin) | 600 | V6O10 | 10.033 | 21 | −196.24395 | 0.038 | 0.0096 |
| VASP | r2scan+rvv10 | 500 | V6O10 | 10.033 | 31 | −192.45353 |  | 0.8289 |
| VASP | r2scan+rvv10 (spin) | 500 | V6O10 | 10.033 | 31 | −196.14934 |  | 0.0193 |
| VASP | r2scan+rvv10 (spin) | 500 | V6O10 | 10.033 | 31 | −195.53277 |  | 0.4545 |
| VASP | r2scan+rvv10 (spin) | 500 | V6O10 | 10.033 | 31 | −195.33160 |  | 0.2620 |
| VASP | r2scan+rvv10 (spin) | 500 | V6O10 | 10.033 | 31 | −195.69937 |  | 0.7804 |
| VASP | r2scan+rvv10 (spin) | 500 | V12O20 | 10.033 | 31 | −391.61152 |  | 0.6937 |
| VASP | r2scan+rvv10 (spin) | 500 | V6O10 | 10.033 | 39 | −196.15126 |  | 0.0224 |
| VASP | r2scan+rvv10 (spin) | 500 | V12O20 | 10.033 | 18 | −391.33540 |  | 0.1558 |
| VASP | r2scan+rvv10 (spin) | 600 | V12O20 | 10.060 | 10 | −392.02481 | −0.016 | 0.0286 |
| VASP | r2scan+rvv10 (spin) | 600 | V12O20 | 10.060 | 82 | −392.02475 | 0.001 | 0.0291 |
| VASP | r2scan+rvv10 (spin) | 600 | V6O10 | 10.033 | 93 | −196.24256 | 0.086 | 0.0223 |
| VASP | r2scan+rvv10 (spin) | 500 | Ba3V2O8 | 15.917 | 5 | −201.36574 |  | 0.3913 |
| VASP | r2scan+rvv10 | 600 | Ba3V2O8 | 15.649 | 5 | −201.43694 | −0.060 | 0.0127 |
| VASP | r2scan+rvv10 | 600 | Ba3V2O8 | 15.649 | 16 | −201.43717 | −0.049 | 0.0136 |
| VASP | r2scan+rvv10 (spin) | 500 | V2Pb3O8 | 15.225 | 12 | −271.84943 |  | 0.3354 |
| VASP | r2scan+rvv10 | 600 | V2Pb3O8 | 14.786 | 8 | −271.92970 | −0.034 | 0.0064 |
| VASP | r2scan+rvv10 | 600 | V2Pb3O8 | 14.786 | 37 | −271.92778 | −0.035 | 0.0072 |
| VASP | r2scan+rvv10 (spin) | 500 | Sr3V2O8 | 14.148 | 7 | −177.67875 |  | 0.4147 |
| VASP | r2scan+rvv10 | 600 | Sr3V2O8 | 13.859 | 5 | −177.75189 | −0.028 | 0.0281 |
| VASP | r2scan+rvv10 | 600 | Sr3V2O8 | 13.859 | 20 | −177.75164 | −0.051 | 0.0297 |
| VASP | r2scan+rvv10 (spin) | 500 | O22V12Ba2 | 10.748 | 8 | −473.56283 |  | 0.3233 |
| VASP | r2scan+rvv10 (spin) | 600 | O22V12Ba2 | 10.634 | 8 | −473.81120 | −0.112 | 0.0320 |
| VASP | r2scan+rvv10 | 500 | O22V12Ba2 | 10.634 | 10 | −466.65548 |  | 1.3145 |
| VASP | r2scan+rvv10 (spin) | 500 | O22V12Ba2 | 10.634 | 10 | −473.61822 |  | 0.0394 |
| VASP | r2scan+rvv10 (spin) | 500 | O22V12Ba2 | 10.634 | 10 | −472.14618 |  | 0.5922 |
| VASP | r2scan+rvv10 (spin) | 500 | O22V12Ba2 | 10.634 | 10 | −473.13135 |  | 0.3203 |
| VASP | r2scan+rvv10 (spin) | 500 | O22V12Ba2 | 10.634 | 10 | −471.90135 |  | 0.4005 |
| VASP | r2scan+rvv10 (spin) | 500 | O22V12Ba2 | 10.634 | 10 | −473.27212 |  | 0.6975 |
| VASP | r2scan+rvv10 (spin) | 500 | O22V12Ba2 | 10.634 | 18 | −473.22881 |  | 0.5338 |
| VASP | r2scan+rvv10 (spin) | 600 | O22V12Ba2 | 10.634 | 16 | −473.80839 | −0.024 | 0.0440 |
| VASP | r2scan+rvv10 (spin) | 500 | V4Pb6O16 | 15.502 | 8 | −543.63803 |  | 0.3884 |
| VASP | r2scan+rvv10 | 600 | V4Pb6O16 | 15.112 | 6 | −543.79064 | −0.013 | 0.0217 |
| VASP | r2scan+rvv10 | 600 | V4Pb6O16 | 15.112 | 22 | −543.79051 | −0.052 | 0.0232 |
| VASP | r2scan+rvv10 (spin) | 500 | Sr1V1O3 | 11.276 | 10 | −68.23740 |  | 0.0000 |
| VASP | r2scan+rvv10 (spin) | 600 | Sr1V1O3 | 11.243 | 14 | −68.24264 | −0.037 | 0.0000 |
| VASP | r2scan+rvv10 | 500 | Sr1V1O3 | 11.243 | 19 | −68.16567 |  | 0.0000 |
| VASP | r2scan+rvv10 (spin) | 500 | Sr1V1O3 | 11.243 | 19 | −68.22754 |  | 0.0000 |
| VASP | r2scan+rvv10 (spin) | 500 | Sr2V2O6 | 11.243 | 11 | −136.33177 |  | 0.0000 |
| VASP | r2scan+rvv10 (spin) | 500 | Sr2V2O6 | 11.243 | 24 | −136.42579 |  | 0.0000 |
| VASP | r2scan+rvv10 (spin) | 600 | Sr1V1O3 | 11.243 | 44 | −68.24290 | −0.013 | 0.0000 |
| VASP | r2scan+rvv10 (spin) | 500 | Ba6V8Pb2O28 | 16.787 | 5 | −689.26571 |  | 0.5474 |
| VASP | r2scan+rvv10 | 600 | Ba6V8Pb2O28 | 15.730 | 5 | −689.97032 | −0.018 | 0.0164 |
| VASP | r2scan+rvv10 | 600 | Ba6V8Pb2O28 | 15.730 | 18 | −689.96940 | −0.032 | 0.0159 |
| VASP | r2scan+rvv10 | 600 | O1H2 | 650.000 | 1 | −15.06425 | −0.002 | 0.0013 |
| VASP | r2scan+rvv10 | 600 | O1H2 | 650.000 | 1 | −15.06426 | −0.002 | 0.0012 |
| VASP | r2scan+rvv10 (spin) | 500 | H24O12 | 7.553 | 6 | −189.25167 |  | 0.1471 |
| VASP | r2scan+rvv10 | 600 | H24O12 | 7.623 | 6 | −189.36414 | 0.038 | 0.0126 |
| VASP | r2scan+rvv10 | 600 | H24O12 | 7.623 | 16 | −189.36403 | −0.232 | 0.0126 |
| VASP | r2scan+rvv10 (spin) | 500 | H24O12 | 7.799 | 6 | −189.14530 |  | 0.1302 |
| VASP | r2scan+rvv10 | 600 | H24O12 | 7.701 | 6 | −189.29033 | 0.054 | 0.0072 |
| VASP | r2scan+rvv10 | 600 | H24O12 | 7.701 | 18 | −189.29000 | −0.189 | 0.0077 |
| VASP | r2scan+rvv10 (spin) | 500 | H8O4 | 6.227 | 12 | −63.04217 |  | 0.1829 |
| VASP | r2scan+rvv10 | 600 | H8O4 | 6.064 | 12 | −63.09340 | 0.126 | 0.0226 |
| VASP | r2scan+rvv10 | 600 | H8O4 | 6.064 | 40 | −63.09294 | −0.169 | 0.0225 |
| VASP | r2scan+rvv10 (spin) | 500 | V4H4O8 | 8.251 | 14 | −156.74922 |  | 0.3295 |
| VASP | r2scan+rvv10 (spin) | 600 | V4H4O8 | 8.093 | 26 | −156.95494 | 0.020 | 0.0045 |
| VASP | r2scan+rvv10 | 500 | V4H4O8 | 8.093 | 40 | −153.59396 |  | 2.1920 |
| VASP | r2scan+rvv10 (spin) | 500 | V4H4O8 | 8.093 | 40 | −156.88712 |  | 0.0566 |
| VASP | r2scan+rvv10 (spin) | 500 | V4H4O8 | 8.093 | 40 | −156.29927 |  | 1.0139 |
| VASP | r2scan+rvv10 (spin) | 500 | V4H4O8 | 8.093 | 40 | −156.47319 |  | 0.4962 |
| VASP | r2scan+rvv10 (spin) | 500 | V8H8O16 | 8.093 | 31 | −312.80791 |  | 0.6586 |
| VASP | r2scan+rvv10 (spin) | 500 | V4H4O8 | 8.093 | 42 | −156.88784 |  | 0.0555 |
| VASP | r2scan+rvv10 (spin) | 500 | V4H4O8 | 8.093 | 40 | −156.31540 |  | 0.7778 |
| VASP | r2scan+rvv10 (spin) | 500 | V8H8O16 | 8.093 | 22 | −313.74810 |  | 0.0588 |
| VASP | r2scan+rvv10 (spin) | 500 | V4H4O8 | 8.093 | 42 | −156.88708 |  | 0.0571 |
| VASP | r2scan+rvv10 (spin) | 600 | V4H4O8 | 8.122 | 15 | −156.63926 | 0.012 | 0.0145 |
| VASP | r2scan+rvv10 | 600 | V4H4O8 | 7.752 | 26 | −155.03034 | −0.039 | 0.0097 |
| VASP | r2scan+rvv10 (spin) | 600 | V4H4O8 | 8.093 | 113 | −156.95763 | −0.024 | 0.0135 |
| VASP | r2scan+rvv10 (spin) | 500 | V3H2O6 | 8.952 | 16 | −113.98268 |  | 0.1849 |
| VASP | r2scan+rvv10 (spin) | 600 | V3H2O6 | 8.856 | 28 | −114.05845 | 0.044 | 0.0025 |
| VASP | r2scan+rvv10 | 500 | V3H2O6 | 8.856 | 46 | −111.74785 |  | 0.4305 |
| VASP | r2scan+rvv10 (spin) | 500 | V3H2O6 | 8.856 | 46 | −114.00364 |  | 0.0598 |
| VASP | r2scan+rvv10 (spin) | 500 | V3H2O6 | 8.856 | 46 | −113.61458 |  | 0.5932 |
| VASP | r2scan+rvv10 (spin) | 500 | V6H4O12 | 8.856 | 25 | −227.66713 |  | 0.2730 |
| VASP | r2scan+rvv10 (spin) | 500 | V3H2O6 | 8.856 | 50 | −114.00555 |  | 0.0594 |
| VASP | r2scan+rvv10 (spin) | 500 | V3H2O6 | 8.856 | 46 | −113.76414 |  | 0.4371 |
| VASP | r2scan+rvv10 (spin) | 500 | V6H4O12 | 8.856 | 51 | −227.56639 |  | 0.4422 |
| VASP | r2scan+rvv10 (spin) | 500 | V3H2O6 | 8.856 | 61 | −114.00333 |  | 0.0595 |
| VASP | r2scan+rvv10 (spin) | 500 | V6H4O12 | 8.856 | 42 | −227.57076 |  | 0.4167 |
| VASP | r2scan+rvv10 (spin) | 500 | V3H2O6 | 8.856 | 51 | −114.00301 |  | 0.0595 |
| VASP | r2scan+rvv10 (spin) | 500 | V6H4O12 | 8.856 | 25 | −227.44863 |  | 0.2037 |
| VASP | r2scan+rvv10 (spin) | 500 | V3H2O6 | 8.856 | 50 | −114.00387 |  | 0.0594 |
| VASP | r2scan+rvv10 (spin) | 600 | V3H2O6 | 8.856 | 152 | −114.05829 | 0.022 | 0.0078 |
| VASP | r2scan+rvv10 (spin) | 500 | V6H2Pb10O26 | 15.809 | 4 | −895.26034 |  | 0.4191 |
| VASP | r2scan+rvv10 | 600 | V6H2Pb10O26 | 15.059 | 4 | −895.78023 | −0.046 | 0.0316 |
| VASP | r2scan+rvv10 | 600 | V6H2Pb10O26 | 15.059 | 9 | −895.78133 | −0.073 | 0.0321 |
| VASP | r2scan+rvv10 (spin) | 500 | Sr10V6H2O26 | 15.361 | 4 | −581.46334 |  | 0.3627 |
| VASP | r2scan+rvv10 | 600 | Sr10V6H2O26 | 14.606 | 4 | −582.01705 | −0.070 | 0.0278 |
| VASP | r2scan+rvv10 | 600 | Sr10V6H2O26 | 14.606 | 9 | −582.01690 | −0.092 | 0.0288 |
| VASP | r2scan+rvv10 (spin) | 500 | Ba8V8O28 | 16.836 | 5 | −642.25618 |  | 0.5718 |
| VASP | r2scan+rvv10 | 600 | Ba8V8O28 | 15.979 | 5 | −642.77324 | 0.018 | 0.0155 |
| VASP | r2scan+rvv10 | 600 | Ba8V8O28 | 15.979 | 18 | −642.77286 | 0.002 | 0.0138 |
| VASP | r2scan+rvv10 (spin) | 500 | V4H12O12 | 7.835 | 6 | −219.72035 |  | 0.3359 |
| VASP | r2scan+rvv10 (spin) | 600 | V4H12O12 | 7.604 | 10 | −219.92499 | 0.098 | 0.0112 |
| VASP | r2scan+rvv10 | 500 | V4H12O12 | 7.604 | 23 | −214.09585 |  | 0.5304 |
| VASP | r2scan+rvv10 (spin) | 500 | V4H12O12 | 7.604 | 23 | −219.82494 |  | 0.0630 |
| VASP | r2scan+rvv10 (spin) | 500 | V4H12O12 | 7.604 | 23 | −219.71782 |  | 0.1790 |
| VASP | r2scan+rvv10 (spin) | 500 | V4H12O12 | 7.604 | 63 | −219.91390 |  | 0.3978 |
| VASP | r2scan+rvv10 (spin) | 500 | V4H12O12 | 7.602 | 28 | −219.93380 |  | 0.4871 |
| VASP | r2scan+rvv10 (spin) | 500 | V4H12O12 | 7.604 | 12 | −219.81769 |  | 0.0637 |
| VASP | r2scan+rvv10 (spin) | 500 | V4H12O12 | 7.602 | 28 | −219.93974 |  | 0.3915 |
| VASP | r2scan+rvv10 (spin) | 500 | V4H12O12 | 7.602 | 28 | −219.84864 |  | 0.5120 |
| VASP | r2scan+rvv10 (spin) | 500 | V4H12O12 | 7.602 | 28 | −219.85712 |  | 0.4258 |
| VASP | r2scan+rvv10 (spin) | 600 | V4H12O12 | 7.616 | 14 | −220.05163 | 0.060 | 0.0100 |
| VASP | r2scan+rvv10 (spin) | 600 | V4H12O12 | 7.615 | 14 | −220.09797 | 0.005 | 0.0288 |
| VASP | r2scan+rvv10 (spin) | 600 | V4H12O12 | 7.616 | 50 | −220.05238 | 0.009 | 0.0080 |
| VASP | r2scan+rvv10 (spin) | 600 | V4H12O12 | 7.615 | 50 | −220.09859 | 0.017 | 0.0295 |
| VASP | r2scan+rvv10 (spin) | 500 | V4H12O12 | 7.615 | 26 | −219.99445 |  | 0.0734 |
| VASP | r2scan+rvv10 (spin) | 500 | V4H12O12 | 7.615 | 26 | −219.91476 |  | 0.1014 |
| VASP | r2scan+rvv10 (spin) | 500 | V4H12O12 | 7.615 | 26 | −219.90594 |  | 0.1227 |
| VASP | r2scan+rvv10 (spin) | 500 | V4H12O12 | 7.615 | 26 | −219.94368 |  | 0.1228 |
| VASP | r2scan+rvv10 (spin) | 500 | V4H12O12 | 7.615 | 26 | −219.92051 |  | 0.1382 |
| VASP | r2scan+rvv10 (spin) | 500 | V4H2O8 | 9.509 | 15 | −149.39153 |  | 0.4380 |
| VASP | r2scan+rvv10 (spin) | 600 | V4H2O8 | 9.436 | 22 | −149.51005 | −0.006 | 0.0092 |
| VASP | r2scan+rvv10 | 500 | V4H2O8 | 9.436 | 30 | −146.73580 |  | 1.2219 |
| VASP | r2scan+rvv10 (spin) | 500 | V4H2O8 | 9.436 | 30 | −149.43889 |  | 0.0634 |
| VASP | r2scan+rvv10 (spin) | 500 | V4H2O8 | 9.436 | 30 | −148.90084 |  | 0.8599 |
| VASP | r2scan+rvv10 (spin) | 500 | V4H2O8 | 9.436 | 30 | −149.40565 |  | 0.0916 |
| VASP | r2scan+rvv10 (spin) | 500 | V8H4O16 | 9.436 | 20 | −298.10369 |  | 0.5739 |
| VASP | r2scan+rvv10 (spin) | 500 | V8H4O16 | 9.436 | 19 | −298.14199 |  | 0.6410 |
| VASP | r2scan+rvv10 (spin) | 600 | V4H2O8 | 9.436 | 70 | −149.51022 | 0.049 | 0.0112 |
